# A shear to the peak of the stress for S41: Zr5Se4Xe12N24Cl12

Its self-consistent runs, the preliminary ones and those for corrections included. Energies and band edges depend on the cutoff and k-points, and different programs and functionals share no zero. A gap that is reported also takes in k-points off these meshes
| Program | Functional | Cutoff (eV) | Cell | Å³/atom | k-points | Energy (eV) | Band edges on its mesh (eV) | Pressure (GPa) | Largest force (eV/Å) |
| --- | --- | --- | --- | --- | --- | --- | --- | --- | --- |
| Our DFT code | r2scan+rvv10 | 500 | Zr5N24Xe12Se4Cl12 | 31.596 | 6 | −130077.03148 | 0.2071 2.3525 | −0.000 | 0.0001 |
| Our DFT code | r2scan+rvv10 | 500 | Zr5N24Xe12Se4Cl12 | 31.596 | 18 | −130077.03151 | 0.2247 2.3520 | −0.000 | 0.0002 |
| Our DFT code | r2scan+rvv10 | 500 | Zr5N24Xe12Se4Cl12 | 31.596 | 7 | −130077.03074 | 0.2085 2.3786 | 0.001 | 0.0008 |
| Our DFT code | r2scan+rvv10 | 500 | Zr5N24Xe12Se4Cl12 | 31.912 | 7 | −130077.02623 | 0.1289 2.3011 | −0.054 | 0.0006 |
| Our DFT code | r2scan+rvv10 | 500 | Zr5N24Xe12Se4Cl12 | 31.912 | 7 | −130077.02136 | 0.1390 2.3208 | −0.077 | 0.0002 |
| Our DFT code | r2scan+rvv10 | 500 | Zr5N24Xe12Se4Cl12 | 31.912 | 7 | −130077.02683 | 0.1291 2.3034 | −0.042 | 0.0001 |
| Our DFT code | r2scan+rvv10 | 500 | Zr5N24Xe12Se4Cl12 | 31.596 | 7 | −130077.02889 | 0.2062 2.3764 | −0.006 | 0.0006 |
| Our DFT code | r2scan+rvv10 | 500 | Zr5N24Xe12Se4Cl12 | 31.596 | 7 | −130077.03077 | 0.2047 2.3783 | −0.001 | 0.0006 |
| Our DFT code | r2scan+rvv10 | 500 | Zr5N24Xe12Se4Cl12 | 31.608 | 7 | −130077.03095 | 0.2027 2.3739 | −0.000 | 0.0004 |
| Our DFT code | r2scan+rvv10 | 500 | Zr5N24Xe12Se4Cl12 | 31.642 | 7 | −130077.02605 | 0.1824 2.3577 | −0.005 | 0.0005 |
| Our DFT code | r2scan+rvv10 | 500 | Zr5N24Xe12Se4Cl12 | 31.603 | 7 | −130077.02636 | 0.1924 2.3686 | 0.000 | 0.0005 |
| Our DFT code | r2scan+rvv10 | 500 | Zr5N24Xe12Se4Cl12 | 31.554 | 7 | −130077.02696 | 0.2049 2.3826 | 0.002 | 0.0001 |
| Our DFT code | r2scan+rvv10 | 500 | Zr5N24Xe12Se4Cl12 | 31.447 | 7 | −130077.02933 | 0.2397 2.4194 | 0.005 | 0.0003 |
| Our DFT code | r2scan+rvv10 | 500 | Zr5N24Xe12Se4Cl12 | 31.344 | 7 | −130077.02793 | 0.2673 2.4503 | 0.014 | 0.0006 |
| Our DFT code | r2scan+rvv10 | 500 | Zr5N24Xe12Se4Cl12 | 31.436 | 7 | −130077.03096 | 0.2407 2.4225 | 0.004 | 0.0003 |
| Our DFT code | r2scan+rvv10 | 500 | Zr5N24Xe12Se4Cl12 | 31.455 | 7 | −130077.03098 | 0.2354 2.4173 | 0.001 | 0.0011 |
| Our DFT code | r2scan+rvv10 | 500 | Zr5N24Xe12Se4Cl12 | 31.619 | 7 | −130077.03014 | 0.1969 2.3690 | −0.001 | 0.0004 |
| Our DFT code | r2scan+rvv10 | 500 | Zr5N24Xe12Se4Cl12 | 31.610 | 7 | −130077.03027 | 0.1980 2.3710 | −0.000 | 0.0008 |
| Our DFT code | r2scan+rvv10 | 500 | Zr5N24Xe12Se4Cl12 | 31.602 | 7 | −130077.03037 | 0.1993 2.3733 | −0.000 | 0.0006 |
| Our DFT code | r2scan+rvv10 | 500 | Zr5N24Xe12Se4Cl12 | 31.595 | 7 | −130077.02930 | 0.1960 2.3722 | −0.001 | 0.0003 |
| Our DFT code | r2scan+rvv10 | 500 | Zr5N24Xe12Se4Cl12 | 31.571 | 7 | −130077.02944 | 0.2032 2.3799 | 0.000 | 0.0006 |
| Our DFT code | r2scan+rvv10 | 500 | Zr5N24Xe12Se4Cl12 | 31.550 | 7 | −130077.02953 | 0.2094 2.3871 | 0.001 | 0.0009 |
| Our DFT code | r2scan+rvv10 | 500 | Zr5N24Xe12Se4Cl12 | 31.462 | 7 | −130077.03087 | 0.2406 2.4222 | 0.001 | 0.0006 |
| Our DFT code | r2scan+rvv10 | 500 | Zr5N24Xe12Se4Cl12 | 31.358 | 7 | −130077.02898 | 0.2673 2.4537 | 0.008 | 0.0005 |
| Our DFT code | r2scan+rvv10 | 500 | Zr5N24Xe12Se4Cl12 | 31.466 | 7 | −130077.03142 | 0.2375 2.4193 | −0.000 | 0.0006 |
| Our DFT code | r2scan+rvv10 | 500 | Zr5N24Xe12Se4Cl12 | 31.602 | 7 | −130077.03134 | 0.2057 2.3764 | 0.000 | 0.0008 |
| Our DFT code | r2scan+rvv10 | 500 | Zr5N24Xe12Se4Cl12 | 31.614 | 7 | −130077.03044 | 0.1999 2.3715 | −0.001 | 0.0006 |
